# A search for the voltage window for F2-1: SrMnAg2I8

Its self-consistent runs, the preliminary ones and those for corrections included. Energies and band edges depend on the cutoff and k-points, and different programs and functionals share no zero
| Program | Functional | Cutoff (eV) | Cell | Å³/atom | k-points | Energy (eV) | Pressure (GPa) | Largest force (eV/Å) |
| --- | --- | --- | --- | --- | --- | --- | --- | --- |
| VASP | r2scan+rvv10 (spin) | 500 | Ag4I4 | 34.133 | 8 | −174.39023 |  | 0.0677 |
| VASP | r2scan+rvv10 | 600 | Ag4I4 | 32.154 | 4 | −174.52111 | 0.019 | 0.0137 |
| VASP | r2scan+rvv10 | 600 | Ag4I4 | 32.154 | 16 | −174.55672 | −0.106 | 0.0187 |
| VASP | r2scan+rvv10 (spin) | 500 | Mn1I2 | 36.923 | 12 | −67.12734 |  | 0.0437 |
| VASP | r2scan+rvv10 (spin) | 600 | Mn1I2 | 33.829 | 7 | −67.17642 | −0.027 | 0.0048 |
| VASP | r2scan+rvv10 (spin) | 600 | Mn1I2 | 33.783 | 7 | −67.17637 | −0.005 | 0.0010 |
| VASP | r2scan+rvv10 (spin) | 500 | Mn2I4 | 33.783 | 13 | −134.33515 |  | 0.0160 |
| VASP | r2scan+rvv10 (spin) | 500 | Mn1I2 | 33.783 | 14 | −67.16608 |  | 0.0039 |
| VASP | r2scan+rvv10 (spin) | 500 | Mn1I2 | 33.783 | 12 | −67.16227 |  | 0.0032 |
| VASP | r2scan+rvv10 (spin) | 500 | Mn2I4 | 33.783 | 7 | −134.33690 |  | 0.0056 |
| VASP | r2scan+rvv10 (spin) | 500 | Mn2I4 | 33.783 | 16 | −134.33542 |  | 0.0162 |
| VASP | r2scan+rvv10 (spin) | 600 | Mn1I2 | 33.783 | 31 | −67.17980 | −0.011 | 0.0030 |
| VASP | r2scan+rvv10 (spin) | 500 | Sr4I8 | 43.413 | 6 | −296.23889 |  | 0.0494 |
| VASP | r2scan+rvv10 | 600 | Sr4I8 | 42.576 | 5 | −296.23438 | −0.005 | 0.0043 |
| VASP | r2scan+rvv10 | 600 | Sr4I8 | 42.576 | 15 | −296.26948 | −0.051 | 0.0083 |
| VASP | r2scan+rvv10 (spin) | 500 | I8Sr2 | 44.530 | 7 | −245.36999 |  | 0.0722 |
| VASP | r2scan+rvv10 | 600 | I8Sr2 | 42.942 | 7 | −245.41367 | −0.003 | 0.0056 |
| VASP | r2scan+rvv10 | 600 | I8Sr2 | 42.942 | 31 | −245.41454 | −0.010 | 0.0055 |
| VASP | r2scan+rvv10 (spin) | 500 | Ag2I4Mn1 | 38.542 | 5 | −154.11462 |  | 0.0352 |
| VASP | r2scan+rvv10 (spin) | 600 | Ag2I4Mn1 | 36.320 | 5 | −154.21439 | 0.007 | 0.0120 |
| VASP | r2scan+rvv10 (spin) | 500 | Ag4I8Mn2 | 36.320 | 5 | −308.32549 |  | 0.0127 |
| VASP | r2scan+rvv10 (spin) | 500 | Ag2I4Mn1 | 36.320 | 5 | −154.16179 |  | 0.0114 |
| VASP | r2scan+rvv10 (spin) | 500 | Ag4I8Mn2 | 36.320 | 4 | −308.32857 |  | 0.0120 |
| VASP | r2scan+rvv10 (spin) | 600 | Ag2I4Mn1 | 36.320 | 12 | −154.25640 | −0.088 | 0.0149 |
| VASP | r2scan+rvv10 (spin) | 500 | Li6Mn1I8 | 29.003 | 3 | −253.97911 |  | 0.0018 |
| VASP | r2scan+rvv10 (spin) | 600 | Li6Mn1I8 | 28.426 | 3 | −253.93086 | −0.077 | 0.0160 |
| VASP | r2scan+rvv10 (spin) | 500 | Li12Mn2I16 | 28.426 | 4 | −508.00891 |  | 0.0055 |
| VASP | r2scan+rvv10 (spin) | 500 | Li6Mn1I8 | 28.426 | 3 | −254.00194 |  | 0.0038 |
| VASP | r2scan+rvv10 (spin) | 600 | Li6Mn1I8 | 28.426 | 8 | −254.04390 | −0.198 | 0.0043 |
| VASP | r2scan+rvv10 (spin) | 500 | Sr8I16 | 42.428 | 5 | −592.38170 |  | 0.0260 |
| VASP | r2scan+rvv10 | 600 | Sr8I16 | 41.345 | 3 | −592.42835 | 0.030 | 0.0028 |
| VASP | r2scan+rvv10 | 600 | Sr8I16 | 41.345 | 10 | −592.45163 | −0.007 | 0.0042 |
| VASP | r2scan+rvv10 (spin) | 500 | Li1Mn1Ag1I4 | 38.124 | 5 | −141.65270 |  | 0.0266 |
| VASP | r2scan+rvv10 (spin) | 600 | Li1Mn1Ag1I4 | 35.816 | 5 | −141.73469 | −0.001 | 0.0130 |
| VASP | r2scan+rvv10 (spin) | 500 | Li2Mn2Ag2I8 | 35.816 | 5 | −283.39790 |  | 0.0250 |
| VASP | r2scan+rvv10 (spin) | 500 | Li1Mn1Ag1I4 | 35.816 | 5 | −141.69840 |  | 0.0119 |
| VASP | r2scan+rvv10 (spin) | 500 | Li2Mn2Ag2I8 | 35.816 | 4 | −283.39979 |  | 0.0122 |
| VASP | r2scan+rvv10 (spin) | 600 | Li1Mn1Ag1I4 | 35.816 | 14 | −141.76416 | −0.067 | 0.0145 |
| VASP | r2scan+rvv10 (spin) | 500 | Li1Mn3I8 | 36.844 | 4 | −256.64574 |  | 0.0345 |
| VASP | r2scan+rvv10 (spin) | 600 | Li1Mn3I8 | 32.605 | 5 | −256.88550 | −0.017 | 0.0060 |
| VASP | r2scan+rvv10 (spin) | 600 | Li1Mn3I8 | 32.755 | 6 | −256.89485 | −0.013 | 0.0048 |
| VASP | r2scan+rvv10 (spin) | 500 | Li1Mn3I8 | 32.755 | 18 | −256.78569 |  | 0.0525 |
| VASP | r2scan+rvv10 (spin) | 500 | Li1Mn3I8 | 32.755 | 10 | −256.82962 |  | 0.0186 |
| VASP | r2scan+rvv10 (spin) | 500 | Li2Mn6I16 | 32.755 | 5 | −513.60447 |  | 0.0331 |
| VASP | r2scan+rvv10 (spin) | 600 | Li1Mn3I8 | 32.755 | 19 | −256.87905 | −0.003 | 0.0091 |
| VASP | r2scan+rvv10 (spin) | 500 | Li1Mn3I8 | 36.844 | 10 | −256.62800 |  | 0.0389 |
| VASP | r2scan+rvv10 (spin) | 500 | Li1Mn3I8 | 36.844 | 18 | −256.58477 |  | 0.0462 |
| VASP | r2scan+rvv10 (spin) | 500 | Li2Mn6I16 | 36.844 | 5 | −513.25654 |  | 0.0383 |
| VASP | r2scan+rvv10 (spin) | 500 | Li2Mn1I4 | 31.056 | 11 | −129.41857 |  | 0.0121 |
| VASP | r2scan+rvv10 (spin) | 600 | Li2Mn1I4 | 30.109 | 8 | −129.40385 | 0.015 | 0.0020 |
| VASP | r2scan+rvv10 (spin) | 500 | Li4Mn2I8 | 30.109 | 6 | −258.87730 |  | 0.0148 |
| VASP | r2scan+rvv10 (spin) | 500 | Li2Mn1I4 | 30.109 | 11 | −129.43703 |  | 0.0157 |
| VASP | r2scan+rvv10 (spin) | 500 | Li2Mn1I4 | 30.109 | 8 | −129.43644 |  | 0.0164 |
| VASP | r2scan+rvv10 (spin) | 500 | Li4Mn2I8 | 30.109 | 12 | −258.88123 |  | 0.0169 |
| VASP | r2scan+rvv10 (spin) | 500 | Li2Mn1I4 | 30.109 | 14 | −129.43705 |  | 0.0172 |
| VASP | r2scan+rvv10 (spin) | 600 | Li2Mn1I4 | 30.109 | 24 | −129.46203 | −0.124 | 0.0170 |
| VASP | r2scan+rvv10 (spin) | 500 | Li1I1 | 26.575 | 10 | −31.13830 |  | 0.0000 |
| VASP | r2scan+rvv10 | 600 | Li1I1 | 26.802 | 8 | −31.13117 | −0.007 | 0.0000 |
| VASP | r2scan+rvv10 | 600 | Li1I1 | 26.802 | 20 | −31.14551 | −0.154 | 0.0000 |
| VASP | r2scan+rvv10 (spin) | 500 | Mn1I2 | 36.247 | 8 | −67.14317 |  | 0.0378 |
| VASP | r2scan+rvv10 (spin) | 600 | Mn1I2 | 34.317 | 8 | −67.14435 | −0.008 | 0.0014 |
| VASP | r2scan+rvv10 (spin) | 500 | Mn2I4 | 34.317 | 13 | −134.32696 |  | 0.0137 |
| VASP | r2scan+rvv10 (spin) | 500 | Mn1I2 | 34.317 | 10 | −67.16322 |  | 0.0173 |
| VASP | r2scan+rvv10 (spin) | 500 | Mn1I2 | 34.317 | 8 | −67.16293 |  | 0.0169 |
| VASP | r2scan+rvv10 (spin) | 500 | Mn2I4 | 34.317 | 5 | −134.32331 |  | 0.0186 |
| VASP | r2scan+rvv10 (spin) | 500 | Mn1I2 | 34.317 | 10 | −67.15896 |  | 0.0173 |
| VASP | r2scan+rvv10 (spin) | 500 | Mn2I4 | 34.317 | 21 | −134.33127 |  | 0.0126 |
| VASP | r2scan+rvv10 (spin) | 500 | Mn1I2 | 34.317 | 20 | −67.16371 |  | 0.0177 |
| VASP | r2scan+rvv10 (spin) | 600 | Mn1I2 | 34.317 | 28 | −67.17629 | −0.173 | 0.0170 |
